# Inelastic neutron scattering: Sr3Y13Al4, polymorph S11

Sr3Y13Al4 is treated as an alloy, with no charges.

Inelastic neutron scattering of polymorph S11: peaks of a powder's coherent one-phonon spectrum at 20 K, from the learned potential's phonons, averaged over Q from 2 to 10 1/Å
A peak is a bin, 0.44 meV wide, that stands over three combined standard errors above the dip between it and any higher one. The search starts after the first bin that lies wholly above 0.1 THz, and at most the ten highest are listed.
| Energy (meV) | THz | S (fm² per meV and atom) | Standard error of S over ten batches of directions |
| --- | --- | --- | --- |
| 5.5 | 1.32 | 0.2218 | ±0.0096 |
| 9.8 | 2.38 | 0.2940 | ±0.0062 |
| 10.7 | 2.59 | 0.2890 | ±0.0034 |
| 12.4 | 3.01 | 0.2876 | ±0.0026 |
| 15.1 | 3.64 | 0.2560 | ±0.0021 |
| 16.8 | 4.07 | 0.2358 | ±0.0049 |
| 26.0 | 6.28 | 0.0245 | ±0.0009 |
| 28.2 | 6.81 | 0.0884 | ±0.0015 |
| 29.5 | 7.13 | 0.0434 | ±0.0013 |
| 30.4 | 7.34 | 0.0382 | ±0.0009 |

Limits and warnings
The bars cover the sampling alone. Incoherent scattering, absorption, scattering by several phonons and the modes' widths are left out, as is which Q and E an instrument can reach.
For these phonons DFT's structure of S11 was relaxed afresh in the learned potential, which changed it by −1.5% in volume and up to 0.44 Å in an atom's place. The phonons are those of the result, which can differ from the search's structure too.
With the force constants interpolated between the supercell's own wave vectors, S11 has imaginary modes down to 0.55i THz, which are left out of any sum that meets them. At q = (0, 1/2, 0) in the conventional cell's reciprocal axes, interpolation gives 0.55i THz, and a supercell that holds that wave vector gives 0.55i THz. So the structure may distort when cold, and values that hang on the lowest modes are unsure.

Wall time and hardware
The phonons, the pair distributions and the neutron spectra together, in the learned potential, for S11 (40 atoms in the cell): 64 s on one H100 and 20 CPU cores, both shared with up to five other calculations.
